# A swap for S2: Ga2Sb5F21

Its self-consistent runs, the preliminary ones and those for corrections included. Energies and band edges depend on the cutoff and k-points, and different programs and functionals share no zero. A gap that is reported also takes in k-points off these meshes
| Program | Functional | Cutoff (eV) | Cell | Å³/atom | k-points | Energy (eV) | Band edges on its mesh (eV) | Pressure (GPa) | Largest force (eV/Å) |
| --- | --- | --- | --- | --- | --- | --- | --- | --- | --- |
| Our DFT code | r2scan+rvv10 | 500 | Ga2Sb5F21 | 14.292 | 16 | −57072.74081 | 3.2981 8.3968 | −0.672 | 0.1641 |
| Our DFT code | r2scan+rvv10 | 500 | Ga2Sb5F21 | 14.174 | 16 | −57072.75005 | 3.4002 8.5298 | 0.008 | 0.0088 |
| Our DFT code | r2scan+rvv10 | 500 | Ga2Sb5F21 | 14.174 | 50 | −57072.75007 | 3.4261 8.5298 | 0.008 | 0.0088 |
| Our DFT code | r2scan+rvv10 | 500 | Ga6Sb15F63 | 14.174 | 6 | −171217.06123 | 3.6100 8.2854 | 0.023 | 0.0212 |
| Our DFT code | r2scan+rvv10 (spin) | 500 | Ga6Sb15F63 | 14.174 | 6 | −171217.06123 | 3.6100 8.2854 | 0.023 | 0.0213 |
| Our DFT code | r2scan+rvv10 | 500 | Sb15Ga6F63 | 14.174 | 6 | −171216.92236 | 3.4491 8.4521 | 0.455 | 0.0183 |
| Our DFT code | r2scan+rvv10 (spin) | 500 | Sb15Ga6F63 | 14.174 | 6 | −171216.92236 | 3.4491 8.4521 | 0.455 | 0.0183 |
| Our DFT code | r2scan+rvv10 | 500 | Ga6Sb15F63 | 14.174 | 6 | −171217.05252 | 3.5330 8.5072 | 0.158 | 0.0101 |
| Our DFT code | r2scan+rvv10 (spin) | 500 | Ga6Sb15F63 | 14.174 | 6 | −171217.05252 | 3.5330 8.5072 | 0.158 | 0.0101 |
| Our DFT code | r2scan+rvv10 | 500 | Ga2Sb5F21 | 14.174 | 28 | −57072.75013 | 3.4207 8.5555 | 0.008 | 0.0088 |
| Our DFT code | r2scan+rvv10 | 500 | Ga2Sb5F21 | 14.174 | 19 | −57072.75007 | 3.4261 8.5298 |  |  |
| Our DFT code | r2scan+rvv10 | 500 | Ga2Sb5F21 | 14.174 | 14 | −57072.75021 | 3.4280 8.4910 | 0.008 | 0.0088 |
| Our DFT code | r2scan+rvv10 | 500 | Ga6Sb15F63 | 14.174 | 10 | −171217.06102 | 3.6206 8.2677 | 0.024 | 0.0213 |
| Our DFT code | r2scan+rvv10 | 500 | Ga6Sb15F63 | 14.174 | 10 | −171217.05230 | 3.5211 8.5026 | 0.158 | 0.0102 |
| Our DFT code | r2scan+rvv10 | 500 | Sb15Ga6F63 | 14.174 | 10 | −171216.92212 | 3.4491 8.4521 | 0.455 | 0.0183 |
| Our DFT code | r2scan+rvv10 | 500 | Ga6Sb15F63 | 14.174 | 6 | −171218.24955 | 3.4190 8.4898 | −0.001 | 0.0223 |
| Our DFT code | r2scan+rvv10 | 500 | Ga6Sb15F63 | 14.174 | 10 | −171218.24933 | 3.4121 8.5540 | −0.001 | 0.0222 |
